# Charges and bonding: SrMnAg2I8, polymorph F3

The nominal charges in SrMnAg2I8 are Sr +2, Mn +4, Ag +1 and I -1.

Charges and bonding of SrMnAg2I8 in polymorph F3
Structure: F3-1 (P1), 48 atoms, standing for 100% of the weight at 300 K
That share includes any other orderings that were assigned to it
Spins: collinear, with opposed sublattices, the lowest order found in this cell; U − J: Mn 1.8 eV, as calculated in VASP for this composition, chosen within the range tried to match HSE06's moment
Method: Bader basins of the density in r²SCAN+U with rVV10, by critic2

Bader charges (e) and basin volumes (Å³), as each element's mean (± is the change with lighter settings, and at least 0.01)
Sr: +1.54 ± 0.01, nominal charge +2, volume 20.4
Mn: +1.21 ± 0.02, nominal charge +4, volume 13.8
Ag: +0.37 ± 0.01, nominal charge +1, volume 23.0, sites from +0.33 to +0.41
I: -0.44 ± 0.01, nominal charge -1, volume 43.8, sites from -0.69 to +0.03
Nominal charges are assumed with the formula, for every polymorph alike, and need not be this structure's oxidation states

Hirshfeld charges (e), as each element's mean
Sr +0.23, Mn +0.22, Ag +0.15, I -0.09

Least density on the line between neighbours (e/Å³), as a mean, with their mean distance and the ELF there
I–I: 0.32 at 2.98 Å, ELF 0.51
Ag–I: 0.26 at 2.92 Å, ELF 0.19
Mn–I: 0.23 at 2.93 Å, ELF 0.29
Sr–I: 0.11 at 3.44 Å, ELF 0.08
Sr–Ag: 0.04 at 3.93 Å, ELF 0.03
Sr–Sr: 0.03 at 4.44 Å, ELF 0.04

Range of the smooth density's electrostatic energy at the nuclei, among each element's sites (eV; not core levels: no exchange, correlation or one-centre terms)
Sr 0.14, Mn 0.06, Ag 0.17, I 1.27

Moments of 0.1 μB or more, in spheres (radii Mn 1.26 Å; the spin outside is missed, so projected moments can be larger)
Mn +4.60, +4.60, -4.60, -4.60

Wall time and hardware
r²SCAN+rVV10+U, self-consistent (for the charges), in VASP at 600 eV, 48 atoms of F3-1 (P1), 6 k-points, 285 bands: 3415 s on 60 CPU cores (Intel(R) Xeon(R) Processor)
r²SCAN+rVV10+U, ELF of converged orbitals (for the charges), in VASP at 600 eV, 48 atoms of F3-1 (P1), 6 k-points, 285 bands: 32 s on 60 CPU cores (Intel(R) Xeon(R) Processor)
r²SCAN+U, self-consistent (for the charges' error bars), in VASP at 500 eV, 48 atoms of F3-1 (P1), 2 k-points, 285 bands: 425 s on 60 CPU cores (Intel(R) Xeon(R) Processor)
Bader basins in critic2, 48 atoms of F3-1 (P1), grid 80×300×384: 27.4 s with 16 CPU threads (Intel(R) Xeon(R) Processor)
Hirshfeld charges in critic2, 48 atoms of F3-1 (P1), grid 80×300×384: 35.0 s with 16 CPU threads (Intel(R) Xeon(R) Processor)
